# Phonons of MnCuO2 in DFT: Mn2Cu2Sn2O9

Calculated with VASP (r²SCAN+rVV10) and phonopy.

## The displacements

| Run | Atom | Displacement (Å) | Energy above the undisplaced cell (meV) | Restoring force over displacement (eV/Å²) | Electronic steps |
| --- | --- | --- | --- | --- | --- |
| 1 | O 1 | 0.0083 0.0143 −0.0113 | 3.24 | 15.778 | 25 |
| 2 | O 1 | 0.0200 −0.0000 0.0001 | 1.36 | 7.618 | 23 |
| 3 | Mn 41 | 0.0083 0.0143 −0.0113 | 5.13 | 24.773 | 25 |
| 4 | Mn 41 | 0.0200 −0.0000 0.0001 | 2.84 | 14.597 | 23 |
| 5 | Cu 61 | 0.0083 0.0143 −0.0113 | 2.23 | 10.177 | 23 |
| 6 | Cu 61 | 0.0200 −0.0000 0.0001 | 0.32 | 1.971 | 23 |
| 7 | O 1 | −0.0083 −0.0143 0.0113 | 3.65 | 16.711 | 25 |
| 8 | O 1 | −0.0200 0.0000 −0.0001 | 1.50 | 7.456 | 23 |
| 9 | Mn 41 | −0.0083 −0.0143 0.0113 | 5.12 | 24.793 | 23 |
| 10 | Mn 41 | −0.0200 0.0000 −0.0001 | 2.84 | 14.588 | 24 |
| 11 | Cu 61 | −0.0083 −0.0143 0.0113 | 2.23 | 10.198 | 23 |
| 12 | Cu 61 | −0.0200 0.0000 −0.0001 | 0.31 | 1.965 | 22 |

## The run that the report quotes

```
DAV:  17    -0.886194358354E+03   -0.23340E-03   -0.37816E-03 29120   0.267E-01    0.162E-01
DAV:  18    -0.886194622309E+03   -0.26396E-03   -0.93523E-04 29800   0.152E-01    0.836E-02
DAV:  19    -0.886194723494E+03   -0.10118E-03   -0.27048E-04 28504   0.787E-02    0.461E-02
DAV:  20    -0.886194776037E+03   -0.52543E-04   -0.10262E-04 27264   0.471E-02    0.300E-02
DAV:  21    -0.886194795667E+03   -0.19631E-04   -0.26518E-05 22128   0.342E-02    0.138E-02
DAV:  22    -0.886194799245E+03   -0.35777E-05   -0.54101E-06 14400   0.173E-02    0.442E-03
DAV:  23    -0.886194797310E+03    0.19354E-05   -0.22573E-06 12368   0.145E-02
   1 F= -.88619480E+03 E0= -.88619480E+03  d E =-.197210E-13  mag=    80.0001
```

```
  FREE ENERGIE OF THE ION-ELECTRON SYSTEM (eV)
  ---------------------------------------------------
  free  energy   TOTEN  =      -886.19479731 eV

  energy  without entropy=     -886.19479731  energy(sigma->0) =     -886.19479731
 POSITION                                       TOTAL-FORCE (eV/Angst)
 -----------------------------------------------------------------------------------
      5.62469      7.20590      1.83598         0.000634     -0.011611     -0.001841
      5.62469      4.32354      1.83598         0.008598      0.005434     -0.003600
      9.78240      8.64708     -3.84545         0.004966      0.001850     -0.009291
      9.78240      5.76472     -3.84545         0.003638      0.000969     -0.009668
      5.62469     10.08826      1.83598        -0.001469      0.001315     -0.007351
      2.85517      8.64708      1.82827         0.004271     -0.000573     -0.008564
      2.85517      5.76472      1.82827         0.005812     -0.000245     -0.008072
      2.85517      2.88236      1.82827         0.004607      0.000442     -0.008508
      7.01288      7.20590     -3.85317         0.003741     -0.000222     -0.009563
      2.85517     11.52944      1.82827         0.003688      0.000575     -0.009637
      0.08565     10.08826      1.82055         0.008042      0.003343     -0.008459
      0.08565      7.20590      1.82055         0.008193     -0.004097     -0.007696
      0.08565      4.32354      1.82055         0.002953     -0.000816     -0.008459
      4.24336      8.64708     -3.86088         0.004187     -0.000686     -0.008526
      4.24336      5.76472     -3.86088         0.005021      0.000802     -0.012197
      8.39421     11.52944      1.84370         0.005584      0.011897     -0.010100
      8.39421      8.64708      1.84370        -0.052853     -0.095066      0.075926
      8.39421      5.76472      1.84370        -0.016076     -0.035350      0.020322
      8.39421      2.88236      1.84370         0.002110      0.006934     -0.005771
     12.55192      7.20590     -3.83774         0.004828      0.002872     -0.009376
      6.83472      5.76472      3.89174        -0.068973     -0.110352      0.104380
     10.99243     10.08825     -1.78969        -0.002621      0.011795      0.006980
     10.99243      7.20589     -1.78969        -0.003671      0.002824      0.007964
     10.99243      4.32354     -1.78969        -0.005938      0.007052      0.011776
      6.83472      8.64707      3.89174        -0.024383     -0.034803      0.038218
      4.06520      7.20590      3.88403        -0.000208     -0.004117      0.009677
      8.22291     11.52943     -1.79741        -0.000161      0.003460      0.008595
      8.22291      8.64707     -1.79741        -0.003053      0.000793      0.005150
      8.22291      5.76472     -1.79741        -0.003792     -0.000608      0.008949
      8.22291      2.88236     -1.79741        -0.005195     -0.000799      0.009002
      1.29568      8.64708      3.87631        -0.002299     -0.000135      0.009344
      1.29568      5.76472      3.87631        -0.003673     -0.000605      0.008950
      5.45339     10.08825     -1.80512        -0.004517      0.000569      0.008015
      5.45339      7.20590     -1.80512        -0.004753     -0.000123      0.007874
      5.45339      4.32354     -1.80512        -0.003577      0.000565      0.009040
      2.68387      2.88236     -1.81284         0.000338      0.005385      0.013798
     -1.47384      7.20590      3.86860        -0.007993     -0.011481      0.015397
      2.68387     11.52943     -1.81284        -0.009687      0.001389      0.010322
      2.68387      8.64708     -1.81284        -0.004269      0.001086      0.007812
      2.68387      5.76472     -1.81284        -0.003032      0.001814      0.008160
      7.60621      7.19159      2.87900         0.198707      0.399678     -0.226915
      7.61446      4.32354      2.86772         0.020518     -0.076315     -0.028338
     11.77218      8.64708     -2.81371         0.000068     -0.010122     -0.000254
     11.77218      5.76472     -2.81371         0.000207     -0.005080     -0.000092
      7.61446     10.08826      2.86772         0.020035     -0.070531     -0.027380
      4.84494      8.64708      2.86000         0.004935      0.008450     -0.002267
      4.84494      5.76472      2.86000        -0.042528     -0.002878     -0.015314
      9.00266     10.08826     -2.82143        -0.004838     -0.005409      0.001601
      9.00266      7.20590     -2.82143        -0.000796     -0.000006      0.001642
      9.00266      4.32354     -2.82143         0.002316     -0.003725     -0.000531
      2.07542     10.08826      2.85229        -0.000905      0.001689      0.000067
      2.07542      7.20590      2.85229        -0.003207      0.000820     -0.000833
      2.07542      4.32354      2.85229        -0.000780     -0.002475      0.000108
      6.23314      8.64708     -2.82914         0.000993     -0.002780      0.001089
      6.23314      5.76472     -2.82914         0.000949      0.002689      0.001044
      3.46362      4.32354     -2.83686        -0.004915     -0.009778      0.001692
     -0.69410      8.64708      2.84457        -0.041344     -0.008136     -0.014566
     -0.69410      5.76472      2.84457         0.004330      0.013966     -0.002463
      3.46362     10.08826     -2.83686         0.002326      0.000523     -0.000624
      3.46362      7.20590     -2.83686        -0.000688      0.000014      0.001701
      0.00000     12.97062      0.00000        -0.000781     -0.000580      0.024040
      0.00000     10.08826      0.00000        -0.000269     -0.001437      0.002410
      0.00000      7.20590      0.00000        -0.000805     -0.000168      0.001108
      0.00000      4.32354      0.00000        -0.000400      0.000782     -0.001005
     -0.00000      1.44118     -0.00000        -0.002635      0.005112      0.000630
      8.30856     -0.00000      0.02314        -0.000766      0.000271      0.001131
      8.30856     11.52943      0.02314        -0.000627     -0.001341      0.002428
      8.30856      8.64708      0.02315        -0.001046     -0.000573      0.023725
      8.30856      5.76472      0.02314        -0.002636      0.004600      0.001016
      8.30856      2.88236      0.02314        -0.000372      0.000831     -0.000943
      5.53904      1.44118      0.01543         0.000101      0.000248     -0.000400
      5.53904     12.97061      0.01543        -0.000097     -0.000414      0.000347
      5.53904     10.08826      0.01543         0.000271     -0.000377      0.001510
      5.53904      7.20590      0.01543         0.002064      0.000660     -0.000688
      5.53904      4.32354      0.01543         0.000364      0.000097     -0.002086
      2.76952      2.88236      0.00771         0.000293      0.000062     -0.002151
      2.76952     -0.00000      0.00771         0.001967      0.000585     -0.000831
      2.76952     11.52944      0.00771         0.000640     -0.000369      0.001522
      2.76952      8.64708      0.00772         0.000230      0.000133      0.000346
      2.76952      5.76472      0.00771         0.000107     -0.000193     -0.000444
 -----------------------------------------------------------------------------------
    total drift:                               -0.000596     -0.000582      0.000812
```

## Frequencies at the wave vectors that the supercell holds, in THz

(0.000, 0.500, −0.500): 1.65 2.94 4.50 5.36 5.71 7.74 11.72 12.39 13.76 15.06 19.89 20.50

(0.200, 0.400, 0.000): 1.68 2.95 3.92 6.56 7.74 8.39 10.81 12.09 13.66 16.41 19.54 20.22

(−0.200, 0.350, −0.250): 2.18 2.70 3.53 5.30 7.19 7.78 10.85 12.11 13.16 16.84 19.50 20.48

(0.000, 0.250, 0.250): 2.23 2.60 4.01 4.54 5.71 8.07 10.41 11.41 13.30 15.08 19.83 21.21

(0.400, −0.450, −0.250): 2.23 2.97 5.17 6.03 6.76 9.61 10.38 12.52 14.70 16.36 18.42 20.59

(−0.400, −0.300, −0.500): 2.35 2.56 5.49 6.02 7.11 10.20 10.53 13.31 14.64 15.90 17.87 20.74

(0.400, −0.200, 0.000): 2.48 2.95 3.93 5.85 7.40 9.77 9.82 11.35 14.63 17.35 19.09 19.97

(0.200, −0.100, −0.500): 2.87 2.89 3.12 5.26 6.15 7.29 9.49 11.02 13.66 16.80 19.46 21.43

Further known sources of error: the electrons' incomplete convergence.
